# The removal of an element for NaCuO2: NaCuAgAuO2

Its self-consistent runs, the preliminary ones and those for corrections included. Energies and band edges depend on the cutoff and k-points, and different programs and functionals share no zero
| Program | Functional | Cutoff (eV) | Cell | Å³/atom | k-points | Energy (eV) | Pressure (GPa) | Largest force (eV/Å) |
| --- | --- | --- | --- | --- | --- | --- | --- | --- |
| VASP | r2scan+rvv10 (spin) | 500 | Cu1O2 | 10.437 | 50 | −22.60721 |  | 0.9802 |
| VASP | r2scan+rvv10 (spin) | 600 | Cu1O2 | 10.215 | 202 | −22.65474 | 0.039 | 0.0001 |
| VASP | r2scan+rvv10 (spin) | 500 | Cu1O2 | 14.735 | 36 | −21.99146 |  | 1.0286 |
| VASP | r2scan+rvv10 (spin) | 600 | Cu1O2 | 10.160 | 57 | −22.65500 | 0.352 | 0.0281 |
| VASP | r2scan+rvv10 (spin) | 600 | Cu1O2 | 10.213 | 69 | −22.65517 | 0.015 | 0.0140 |
| VASP | r2scan+rvv10 | 500 | Cu1O2 | 10.215 | 115 | −22.53631 |  | 0.0861 |
| VASP | r2scan+rvv10 (spin) | 500 | Cu1O2 | 10.215 | 115 | −22.66623 |  | 0.0225 |
| VASP | r2scan+rvv10 (spin) | 500 | Cu2O4 | 10.215 | 58 | −45.26108 |  | 0.0492 |
| VASP | r2scan+rvv10 (spin) | 500 | Cu1O2 | 10.215 | 116 | −22.66778 |  | 0.0026 |
| VASP | r2scan+rvv10 (spin) | 500 | Cu2O4 | 10.215 | 61 | −45.35221 |  | 0.0123 |
| VASP | r2scan+rvv10 (spin) | 500 | Cu2O4 | 10.215 | 122 | −45.30404 |  | 0.0827 |
| VASP | r2scan+rvv10 (spin) | 500 | Cu1O2 | 10.215 | 139 | −22.66771 |  | 0.0063 |
| VASP | r2scan+rvv10 (spin) | 500 | Cu2O4 | 10.215 | 126 | −45.28712 |  | 0.0646 |
| VASP | r2scan+rvv10 (spin) | 500 | Cu1O2 | 10.215 | 141 | −22.66700 |  | 0.0133 |
| VASP | r2scan+rvv10 (spin) | 500 | Cu2O4 | 10.215 | 63 | −45.25809 |  | 0.0168 |
| VASP | r2scan+rvv10 (spin) | 600 | Cu1O2 | 10.220 | 960 | −22.65437 | 0.009 | 0.0036 |
| VASP | r2scan+rvv10 (spin) | 600 | Cu2O4 | 10.154 | 480 | −45.32609 | −0.034 | 0.0058 |
| VASP | r2scan+rvv10 (spin) | 500 | Cu1O2 | 14.735 | 104 | −21.99077 |  | 1.0381 |
| VASP | r2scan+rvv10 (spin) | 500 | Cu2O4 | 14.735 | 64 | −43.91694 |  | 1.0596 |
| VASP | r2scan+rvv10 (spin) | 500 | Cu1O2 | 14.735 | 112 | −21.99078 |  | 1.0363 |
| VASP | r2scan+rvv10 (spin) | 600 | Cu2O4 | 10.154 | 480 | −45.32609 | 0.037 | 0.0066 |
